# The removal of one atom for F1-1: AlAg10B5Se6S8

Its self-consistent runs, the preliminary ones and those for corrections included. Energies and band edges depend on the cutoff and k-points, and different programs and functionals share no zero
| Program | Functional | Cutoff (eV) | Cell | Å³/atom | k-points | Energy (eV) | Pressure (GPa) | Largest force (eV/Å) |
| --- | --- | --- | --- | --- | --- | --- | --- | --- |
| VASP | r2scan+rvv10 | 600 | Ag9Al1B5Se6S8 | 20.347 | 6 | −367.97626 | 0.248 | 1.1325 |
| VASP | r2scan+rvv10 (spin) | 600 | Ag9Al1B5Se6S8 | 20.347 | 6 | −367.98277 | 0.250 | 1.1270 |
| VASP | r2scan+rvv10 (spin) | 600 | Ag9Al1B5Se6S8 | 20.347 | 6 | −367.98278 | 0.241 | 1.1278 |
| VASP | r2scan+rvv10 (spin) | 600 | Ag9Al1B5Se6S8 | 19.993 | 6 | −368.33306 | −0.003 | 0.0218 |
| VASP | r2scan+rvv10 | 600 | Ag9Al1B5Se6S8 | 20.131 | 6 | −368.07759 | 0.217 | 0.8560 |
| VASP | r2scan+rvv10 (spin) | 600 | Ag9Al1B5Se6S8 | 20.131 | 6 | −368.08260 | 0.214 | 0.8511 |
| VASP | r2scan+rvv10 (spin) | 600 | Ag9Al1B5Se6S8 | 20.131 | 6 | −368.08259 | 0.218 | 0.8511 |
| VASP | r2scan+rvv10 | 600 | Ag9Al1B5Se6S8 | 19.867 | 6 | −368.38604 | −0.014 | 0.0354 |
| VASP | r2scan+rvv10 | 600 | Ag9Al1B5Se6S8 | 19.852 | 6 | −368.38711 | −0.018 | 0.0075 |
| VASP | r2scan+rvv10 (spin) | 600 | Ag9Al1B5Se6S8 | 19.860 | 6 | −368.38687 | 0.010 | 0.0307 |
| VASP | r2scan+rvv10 (spin) | 600 | Ag9Al1B5Se6S8 | 19.846 | 6 | −368.38682 | 0.013 | 0.0236 |
| VASP | r2scan+rvv10 | 600 | Ag9Al1B5Se6S8 | 19.848 | 6 | −368.38706 | −0.007 | 0.0031 |
| VASP | r2scan+rvv10 | 600 | Ag9Al1B5Se6S8 | 19.848 | 14 | −368.36419 | 0.072 | 0.0538 |
| VASP | r2scan+rvv10 | 600 | Ag10Al1B5Se6S8 | 19.727 | 6 | −387.58515 | 0.009 | 0.0137 |
| VASP | r2scan+rvv10 | 600 | Ag10Al1B5Se6S8 | 19.727 | 14 | −387.61160 | 0.048 | 0.0194 |
| VASP | r2scan+rvv10 | 600 | Ag10Al1B5Se6S8 | 19.711 | 6 | −387.58446 | 0.064 | 0.0349 |
| VASP | r2scan+rvv10 | 600 | Ag10Al1B5Se6S8 | 19.711 | 14 | −387.61069 | 0.118 | 0.0369 |
